# The study of a defect in HSE06 for S1: Cs2SrRhCl7

Its self-consistent runs, the preliminary ones and those for corrections included. Energies and band edges depend on the cutoff and k-points, and different programs and functionals share no zero. A gap that is reported also takes in k-points off these meshes
| Program | Functional | Cutoff (eV) | Cell | Å³/atom | k-points | Energy (eV) | Band edges on its mesh (eV) | Pressure (GPa) | Largest force (eV/Å) |
| --- | --- | --- | --- | --- | --- | --- | --- | --- | --- |
| Our DFT code | r2scan+rvv10 | 500 | Cs4Sr2Rh2Cl14 | 29.487 | 9 | −57873.21958 | 3.4886 5.5250 | −0.047 | 0.0153 |
| Our DFT code | r2scan+rvv10 | 500 | Cs4Sr2Rh2Cl14 | 29.376 | 9 | −57873.22114 | 3.5326 5.5557 | −0.000 | 0.0010 |
| Our DFT code | r2scan+rvv10 | 500 | Cs4Sr2Rh2Cl14 | 29.376 | 24 | −57873.22122 | 3.5223 5.5909 | −0.000 | 0.0010 |
| Our DFT code | r2scan (the frozen core as stored) | 500 | Cs4Sr2Rh2Cl14 | 29.376 | 9 | −57897.14868 | 3.5433 5.5830 | 0.771 | 0.0142 |
| Our DFT code | r2scan (the frozen core as stored) | 500 | Cs4Sr2Rh2Cl14 | 29.376 | 24 | −57897.14874 | 3.5332 5.6170 | 0.771 | 0.0142 |
| Our DFT code | r2scan (the frozen core as stored) | 500 | Cs4Sr2Rh2Cl14 | 29.376 | 24 | −57897.14874 | 3.5332 5.6170 |  |  |
| Our DFT code | hse06 (the frozen core as stored) | 500 | Cs4Sr2Rh2Cl14 | 29.376 | 4 | −57767.49923 | 2.6393 6.1880 |  |  |
| Our DFT code | r2scan (the frozen core as stored) | 500 | Cs4Sr2Rh2Cl14 | 29.376 | 16 | −57897.14874 | 3.5433 5.5830 | 0.771 | 0.0142 |
| VASP | r2scan | 330 | Cs4Sr2Rh2Cl14 | 29.376 | 16 | −306.17518 |  | 0.752 | 0.0124 |
| VASP | r2scan+rvv10 | 330 | Cs4Sr2Rh2Cl14 | 29.376 | 16 | −300.84309 |  | 0.029 | 0.0197 |
| Our DFT code | r2scan | 500 | Cs4Sr2Rh2Cl14 | 29.376 | 9 | −57897.16923 | 3.5471 5.5874 | 0.788 | 0.0114 |
| Our DFT code | r2scan | 500 | Cs4Sr2Rh2Cl14 | 29.376 | 24 | −57897.16930 | 3.5370 5.6215 | 0.788 | 0.0114 |
| Our DFT code | r2scan | 500 | Cs4Sr2Rh2Cl14 | 29.376 | 9 | −57897.16923 | 3.5471 5.5874 |  |  |
| Our DFT code | r2scan | 500 | Cs4Sr2Rh2Cl14 | 29.376 | 14 | −57897.16926 | 3.5471 5.5873 |  |  |

Its other runs
| Program | Run | Functional | Cutoff or basis | Atoms | k-mesh | Charge | Energy (eV) | Levels round the gap (eV) |
| --- | --- | --- | --- | --- | --- | --- | --- | --- |
| VASP | supercell | pbesol | 300 eV | 66 | one point |  | −266.68876 | 0.945 0.954 2.823 2.831 |
| VASP | supercell | pbesol | 300 eV | 67 | one point | -1 | −267.31567 | 1.074 1.089 2.923 2.957 |
| VASP | supercell | pbesol | 300 eV | 67 | one point | -1 | −267.28718 | 1.061 1.082 2.896 2.918 |
| VASP | supercell | pbesol | 300 eV | 67 | one point | +1 | −269.12043 | 0.743 0.746 0.751 2.723 |
| VASP | supercell | pbesol | 300 eV | 67 | one point | +1 | −268.23835 | 0.943 0.949 0.974 2.800 |
| VASP | supercell | pbesol | 300 eV | 67 | one point | +1 | −269.26036 | 1.094 1.109 2.211 2.932 |
| VASP | supercell | pbesol | 300 eV | 67 | one point | +1 | −269.25819 | 1.091 1.111 2.251 2.942 |
| VASP | supercell | pbesol | 300 eV | 67 | one point | +1 | −269.00537 | 1.106 1.116 2.270 2.978 |
| VASP | supercell | pbesol | 300 eV | 67 | one point | +1 | −268.33846 | 0.908 0.911 2.786 2.837; 0.963 0.970 0.983 1.211 |
| VASP | supercell | pbesol | 300 eV | 67 | one point |  | −268.33045 | 0.851 0.875 2.806 2.814; 0.909 0.927 0.934 2.834 |
| VASP | supercell | pbesol | 300 eV | 67 | one point |  | −268.32703 | 0.856 0.879 2.809 2.817; 0.917 0.936 0.942 2.837 |
| VASP | supercell | r2scan+rvv10 | 330 eV | 66 | one point |  | −902.51315 | 0.557 0.559 2.743 2.749 |
| VASP | supercell | r2scan+rvv10 | 330 eV | 67 | one point | -1 | −907.45747 | 0.683 0.704 2.830 2.867 |
| VASP | supercell | r2scan+rvv10 | 330 eV | 67 | one point | +1 | −908.53253 | 0.721 0.745 1.945 2.858 |
| VASP | supercell distorted for a carrier | pbesol | 300 eV | 67 | one point | -1 | −267.07330 | 1.482 1.558 2.817 2.916 |
| VASP | supercell distorted for a carrier | pbesol | 300 eV | 67 | one point | -1 | −266.54354 | 1.086 2.307 2.859 2.885 |
| VASP | supercell distorted for a carrier | pbesol | 300 eV | 67 | one point | -1 | −266.57653 | 1.083 2.265 2.856 2.880 |
| VASP | supercell distorted for a carrier | pbesol | 300 eV | 67 | one point | -1 | −267.05485 | 1.476 1.597 2.827 2.913 |
| VASP | supercell distorted for a carrier | pbesol | 300 eV | 67 | one point | -1 | −266.58034 | 1.094 2.273 2.856 2.883 |
| VASP | supercell distorted for a carrier | r2scan+rvv10 | 330 eV | 67 | one point | -1 | −906.54616 | 0.828 2.126 2.746 2.772 |
| VASP | supercell distorted for a carrier | r2scan+rvv10 | 330 eV | 67 | one point | -1 | −907.15372 | 1.118 1.245 2.744 2.822 |
| VASP | supercell | pbesol | 300 eV | 67 | one point | -1 | −267.33834 | 1.071 1.079 2.922 2.941 |
| VASP | supercell | pbesol | 300 eV | 67 | one point | -1 | −267.34373 | 1.074 1.083 2.926 2.939 |
| VASP | supercell | pbesol | 300 eV | 66 | one point |  | −266.67155 | 0.940 0.945 2.810 2.817 |
| VASP | supercell | hse06 | 330 eV | 67 | one point | +1 | −306.01308 | −0.203 −0.151 2.278 3.326 |
| VASP | supercell | hse06 | 330 eV | 66 | one point |  | −303.56755 | −0.378 −0.344 3.212 3.224 |
| VASP | supercell | hse06 | 330 eV | 67 | one point | -1 | −304.82287 | −0.248 −0.228 3.293 3.330 |
| VASP | supercell | hse06 | 330 eV | 67 | one point |  | −305.23115 | −0.234 −0.216 3.358 3.372; −0.233 −0.215 0.784 3.360 |
